# Phonons of KCl in DFT: Cs5K5Rb6Tl5Au6Cl18F9

Calculated with VASP (r²SCAN+rVV10) and phonopy.

## The displacements

| Run | Atom | Displacement (Å) | Energy above the undisplaced cell (meV) | Restoring force over displacement (eV/Å²) | Electronic steps |
| --- | --- | --- | --- | --- | --- |
| 1 | Cl 1 | 0.0115 0.0115 0.0115 | 0.43 | 2.190 | 11 |
| 2 | K 17 | 0.0115 0.0115 0.0115 | 0.46 | 2.283 | 11 |
| 3 | Cl 1 | −0.0115 −0.0115 −0.0115 | 0.43 | 2.196 | 11 |
| 4 | K 17 | −0.0115 −0.0115 −0.0115 | 0.46 | 2.324 | 10 |

## The run that the report quotes

```
DAV:   4    -0.295074922677E+03   -0.49685E-02   -0.19634E-02   336   0.364E-01    0.453E-01
DAV:   5    -0.295075329291E+03   -0.40661E-03   -0.14865E-03   496   0.155E-01    0.452E-01
DAV:   6    -0.295075134253E+03    0.19504E-03   -0.12482E-03   416   0.673E-02    0.769E-02
DAV:   7    -0.295075122153E+03    0.12101E-04   -0.10037E-04   432   0.322E-02    0.634E-02
DAV:   8    -0.295075127343E+03   -0.51905E-05   -0.21274E-06   272   0.688E-03    0.287E-02
DAV:   9    -0.295075130504E+03   -0.31609E-05   -0.92212E-07   256   0.564E-03    0.656E-03
DAV:  10    -0.295075130339E+03    0.16509E-06   -0.40720E-07   248   0.524E-03
   1 F= -.29507513E+03 E0= -.29507513E+03  d E =-.979881E-23
```

```
  FREE ENERGIE OF THE ION-ELECTRON SYSTEM (eV)
  ---------------------------------------------------
  free  energy   TOTEN  =      -295.07513034 eV

  energy  without entropy=     -295.07513034  energy(sigma->0) =     -295.07513034
 POSITION                                       TOTAL-FORCE (eV/Angst)
 -----------------------------------------------------------------------------------
      3.11570      3.11570      3.11570        -0.001390     -0.001390     -0.007863
      3.11570      6.23140      6.23140         0.000603     -0.000032      0.000591
     -3.11570      3.11570      3.11570         0.000591      0.000603     -0.000032
     -3.11570      6.23140      6.23140        -0.001294     -0.008293     -0.001294
      6.23140      3.11570      6.23140        -0.000032      0.000603      0.000591
      0.00000      0.00000      3.11570         0.000232      0.000232     -0.001497
      0.00000      3.11570      6.23140        -0.000032      0.000591      0.000603
      0.00000      6.23140      9.34711         0.000232     -0.001497      0.000232
      3.11570     -3.11570      3.11570         0.000603      0.000591     -0.000032
      3.11570      0.00000      6.23140         0.000591     -0.000032      0.000603
      3.11570      3.11570      9.34711        -0.001294     -0.001294     -0.008293
      3.11570      6.23140     12.46281        -0.001390     -0.007863     -0.001390
      6.23140     -3.11570      6.23140        -0.008293     -0.001294     -0.001294
      6.23140     -0.00000      9.34711        -0.001497      0.000232      0.000232
      6.23140      3.11570     12.46281        -0.007863     -0.001390     -0.001390
      0.00000     -0.00000      9.34711         0.001910      0.001910      0.001910
      3.10415      3.10415     12.45126         0.026830      0.026830      0.026830
      9.34711     -0.00000      9.34711         0.000050     -0.002984     -0.002984
      3.11570     -3.11570      6.23140        -0.002543      0.000045      0.000045
      3.11570     -0.00000      9.34711        -0.000043     -0.002835     -0.002835
      0.00000      9.34711      9.34711        -0.002984      0.000050     -0.002984
      0.00000      0.00000      0.00000        -0.002835     -0.002835     -0.000043
      0.00000      3.11570      3.11570         0.001293      0.000159      0.001336
      0.00000      6.23140      6.23140         0.001336      0.001293      0.000159
     -3.11570      3.11570      6.23140         0.000045     -0.002543      0.000045
      3.11570      0.00000      3.11570         0.000159      0.001293      0.001336
      3.11570      3.11570      6.23140         0.000045      0.000045     -0.002543
      3.11570      6.23140      9.34711         0.000159      0.001336      0.001293
      0.00000      3.11570      9.34711        -0.002835     -0.000043     -0.002835
      6.23140      0.00000      6.23140         0.001293      0.001336      0.000159
      6.23140      3.11570      9.34711         0.001336      0.000159      0.001293
      0.00000      0.00000      6.23140        -0.002984     -0.002984      0.000050
 -----------------------------------------------------------------------------------
    total drift:                                0.000205      0.000204      0.000205
```

## Frequencies at the wave vectors that the supercell holds, in THz

(0.000, 0.500, 0.500): 1.78 1.78 3.17 4.74 4.74 4.89

(−0.250, 0.500, −0.250): 2.03 3.34 3.57 3.98 4.74 4.93

Further known sources of error: the mesh of k-points or wave vectors.
